# A shear to the peak of the stress for S43: K2CrPdO5

Its self-consistent runs, the preliminary ones and those for corrections included. Energies and band edges depend on the cutoff and k-points, and different programs and functionals share no zero. A gap that is reported also takes in k-points off these meshes
| Program | Functional | Cutoff (eV) | Cell | Å³/atom | k-points | Energy (eV) | Band edges on its mesh (eV) | Pressure (GPa) | Largest force (eV/Å) |
| --- | --- | --- | --- | --- | --- | --- | --- | --- | --- |
| Our DFT code | r2scan+rvv10 | 500 | K8Pd4Cr4O20 | 15.039 | 10 | −65172.99744 | 6.8061 7.8437 | 0.006 | 0.0084 |
| Our DFT code | r2scan+rvv10 | 500 | K8Pd4Cr4O20 | 15.039 | 30 | −65172.99743 | 6.8170 7.8425 | 0.006 | 0.0084 |
| Our DFT code | r2scan+rvv10 | 500 | K8Pd4Cr4O20 | 15.039 | 16 | −65172.99351 | 6.8142 7.8428 | 0.003 | 0.0009 |
| Our DFT code | r2scan+rvv10 | 500 | K8Pd4Cr4O20 | 15.190 | 16 | −65172.97031 | 6.6958 7.7284 | −0.598 | 0.0014 |
| Our DFT code | r2scan+rvv10 | 500 | K8Pd4Cr4O20 | 15.190 | 16 | −65172.98054 | 6.7060 7.7393 | −0.404 | 0.0014 |
| Our DFT code | r2scan+rvv10 | 500 | K8Pd4Cr4O20 | 15.190 | 16 | −65172.98582 | 6.7038 7.7376 | −0.305 | 0.0012 |
| Our DFT code | r2scan+rvv10 | 500 | K8Pd4Cr4O20 | 15.039 | 16 | −65172.99144 | 6.8158 7.8427 | −0.001 | 0.0010 |
| Our DFT code | r2scan+rvv10 | 500 | K8Pd4Cr4O20 | 15.039 | 16 | −65172.98980 | 6.8140 7.8433 | −0.004 | 0.0008 |
| Our DFT code | r2scan+rvv10 | 500 | K8Pd4Cr4O20 | 15.044 | 16 | −65172.99360 | 6.8107 7.8395 | −0.000 | 0.0007 |
| Our DFT code | r2scan+rvv10 | 500 | K8Pd4Cr4O20 | 15.060 | 16 | −65172.92871 | 6.8135 7.8061 | −0.010 | 0.0023 |
| Our DFT code | r2scan+rvv10 | 500 | K8Pd4Cr4O20 | 15.060 | 31 | −65172.92864 | 6.8173 7.8076 | −0.010 | 0.0024 |
| Our DFT code | r2scan+rvv10 | 500 | K8Pd4Cr4O20 | 15.073 | 31 | −65172.92904 | 6.8096 7.7988 | −0.005 | 0.0009 |
| Our DFT code | r2scan+rvv10 | 500 | K8Pd4Cr4O20 | 15.072 | 31 | −65172.92902 | 6.8103 7.7995 | 0.001 | 0.0014 |
| Our DFT code | r2scan+rvv10 | 500 | K8Pd4Cr4O20 | 15.108 | 31 | −65172.69755 | 6.8011 7.7449 | 0.084 | 0.0008 |
| Our DFT code | r2scan+rvv10 | 500 | K8Pd4Cr4O20 | 15.148 | 31 | −65172.69822 | 6.7715 7.7151 | −0.005 | 0.0018 |
| Our DFT code | r2scan+rvv10 | 500 | K8Pd4Cr4O20 | 15.225 | 31 | −65172.29308 | 6.7331 7.6443 | 0.074 | 0.0020 |
| Our DFT code | r2scan+rvv10 | 500 | K8Pd4Cr4O20 | 15.251 | 31 | −65172.29487 | 6.7119 7.6260 | 0.011 | 0.0016 |
| Our DFT code | r2scan+rvv10 | 500 | K8Pd4Cr4O20 | 15.352 | 31 | −65171.72443 | 6.6561 7.5514 | 0.139 | 0.0010 |
| Our DFT code | r2scan+rvv10 | 500 | K8Pd4Cr4O20 | 15.413 | 31 | −65171.72895 | 6.6097 7.5103 | 0.009 | 0.0007 |
| Our DFT code | r2scan+rvv10 | 500 | K8Pd4Cr4O20 | 15.576 | 31 | −65171.03900 | 6.5081 7.4057 | 0.336 | 0.0106 |
| Our DFT code | r2scan+rvv10 | 500 | K8Pd4Cr4O20 | 15.762 | 31 | −65172.26519 | 6.3585 7.3002 | −0.989 | 0.0029 |
| Our DFT code | r2scan+rvv10 | 500 | K8Pd4Cr4O20 | 15.624 | 31 | −65172.32566 | 6.4504 7.3820 | −0.748 | 0.0098 |
| Our DFT code | r2scan+rvv10 | 500 | K8Pd4Cr4O20 | 15.191 | 31 | −65172.38509 | 6.7478 7.6715 | 0.085 | 0.0066 |
| Our DFT code | r2scan+rvv10 | 500 | K8Pd4Cr4O20 | 15.240 | 31 | −65172.38935 | 6.7153 7.6360 | −0.020 | 0.0051 |
| Our DFT code | r2scan+rvv10 | 500 | K8Pd4Cr4O20 | 15.234 | 31 | −65172.38991 | 6.7196 7.6394 | −0.012 | 0.0089 |
| Our DFT code | r2scan+rvv10 | 500 | K8Pd4Cr4O20 | 15.332 | 31 | −65172.03106 | 6.6604 7.5669 | −0.011 | 0.0004 |
| Our DFT code | r2scan+rvv10 | 500 | K8Pd4Cr4O20 | 15.494 | 31 | −65171.39405 | 6.5594 7.4558 | 0.092 | 0.0057 |
| Our DFT code | r2scan+rvv10 | 500 | K8Pd4Cr4O20 | 15.547 | 31 | −65171.39855 | 6.5185 7.4214 | 0.046 | 0.0058 |
| Our DFT code | r2scan+rvv10 | 500 | K8Pd4Cr4O20 | 15.590 | 31 | −65171.40193 | 6.4850 7.3944 | −0.007 | 0.0057 |
| Our DFT code | r2scan+rvv10 | 500 | K8Pd4Cr4O20 | 15.502 | 31 | −65171.56793 | 6.5476 7.4519 | −0.034 | 0.0056 |
| Our DFT code | r2scan+rvv10 | 500 | K8Pd4Cr4O20 | 15.486 | 31 | −65171.56744 | 6.5594 7.4619 | −0.008 | 0.0075 |
| Our DFT code | r2scan+rvv10 | 500 | K8Pd4Cr4O20 | 15.679 | 31 | −65171.23675 | 6.4222 7.3411 | 0.098 | 0.0053 |
| Our DFT code | r2scan+rvv10 | 500 | K8Pd4Cr4O20 | 15.777 | 31 | −65171.25190 | 6.3433 7.2998 | 0.393 | 0.0073 |
| Our DFT code | r2scan+rvv10 | 500 | K8Pd4Cr4O20 | 16.190 | 31 | −65171.85375 | 6.0432 7.0693 | −0.806 | 0.0028 |
| Our DFT code | r2scan+rvv10 | 500 | K8Pd4Cr4O20 | 15.916 | 16 | −65172.07898 | 6.2398 7.2151 | −1.010 | 0.0060 |
| Our DFT code | r2scan+rvv10 | 500 | K8Pd4Cr4O20 | 15.916 | 31 | −65172.07887 | 6.2441 7.2082 | −1.010 | 0.0061 |
| Our DFT code | r2scan+rvv10 | 500 | K8Pd4Cr4O20 | 15.484 | 31 | −65172.24682 | 6.5453 7.4654 | −0.331 | 0.0059 |
| Our DFT code | r2scan+rvv10 | 500 | K8Pd4Cr4O20 | 15.343 | 31 | −65172.26361 | 6.6391 7.5600 | −0.128 | 0.0042 |
| Our DFT code | r2scan+rvv10 | 500 | K8Pd4Cr4O20 | 15.285 | 31 | −65172.26766 | 6.6821 7.6032 | −0.060 | 0.0140 |
| Our DFT code | r2scan+rvv10 | 500 | K8Pd4Cr4O20 | 15.262 | 31 | −65172.27188 | 6.7027 7.6181 | −0.011 | 0.0035 |
| Our DFT code | r2scan+rvv10 | 500 | K8Pd4Cr4O20 | 15.259 | 31 | −65172.27319 | 6.7049 7.6196 | −0.001 | 0.0075 |
